# Thermodynamic integration for F1-1: Au5I4Cl

Its self-consistent runs, the preliminary ones and those for corrections included. Energies and band edges depend on the cutoff and k-points, and different programs and functionals share no zero
| Program | Functional | Cutoff (eV) | Cell | Å³/atom | k-points | Energy (eV) | Pressure (GPa) | Largest force (eV/Å) |
| --- | --- | --- | --- | --- | --- | --- | --- | --- |
| VASP | r2scan+rvv10 | 600 | Au20I16Cl4 | 31.062 | 7 | −1404.59980 | −0.058 | 0.0184 |
| VASP | r2scan+rvv10 | 600 | Au40I32Cl8 | 33.405 | 2 | −2783.85637 | −0.316 | 2.6350 |
| VASP | r2scan+rvv10 | 600 | Au40I32Cl8 | 35.279 | 2 | −2779.23256 | −0.681 | 3.6245 |
| VASP | r2scan+rvv10 | 600 | Au20I16Cl4 | 35.415 | 3 | −1388.95917 | −1.740 | 1.7600 |
| VASP | r2scan+rvv10 | 600 | Au40I32Cl8 | 31.710 | 2 | −2806.15668 | −0.128 | 1.2780 |
| VASP | r2scan+rvv10 | 600 | Au40I32Cl8 | 39.694 | 2 | −2768.44393 | −0.438 | 3.8645 |
| VASP | r2scan+rvv10 | 600 | Au20I16Cl4 | 35.287 | 3 | −1386.83318 | −1.592 | 2.9743 |
| VASP | r2scan+rvv10 | 600 | Au40I32Cl8 | 33.855 | 2 | −2786.34602 | −0.729 | 2.2707 |
| VASP | r2scan+rvv10 | 600 | Au40I32Cl8 | 33.119 | 2 | −2800.15180 | −0.874 | 2.1067 |
| VASP | r2scan+rvv10 | 600 | Au20I16Cl4 | 37.694 | 3 | −1388.14919 | −1.301 | 2.9512 |
| VASP | r2scan+rvv10 | 600 | Au40I32Cl8 | 34.313 | 2 | −2799.42264 | −0.660 | 2.8550 |
| VASP | r2scan+rvv10 | 600 | Au40I32Cl8 | 32.267 | 2 | −2805.36147 | −0.374 | 1.5982 |
| VASP | r2scan+rvv10 | 600 | Au20I16Cl4 | 32.995 | 3 | −1401.41725 | −0.985 | 1.8513 |
| VASP | r2scan+rvv10 | 600 | Au40I32Cl8 | 38.193 | 2 | −2771.39835 | −0.662 | 3.9057 |
